# The study of self-trapping for F1-1: Na3Hg2HN6O19

Its other runs
| Program | Run | Functional | Cutoff or basis | Atoms | k-mesh | Energy (eV) | Levels round the gap (eV) |
| --- | --- | --- | --- | --- | --- | --- | --- |
| VASP | supercell | pbesol | 420 eV | 124 | one point | −725.83590 | −0.016 −0.007 2.590 2.600 |
| VASP | supercell | r2scan+rvv10 | 420 eV | 124 | one point | −1182.88181 | −0.536 −0.535 2.486 2.504 |
| VASP | neutral supercell distorted for a carrier | pbesol | 420 eV | 124 | one point | −725.06196 | 0.218 1.560 2.484 2.509 |
| VASP | neutral supercell distorted for a carrier | pbesol | 420 eV | 124 | one point | −725.04813 | 0.224 1.573 2.479 2.508 |
| VASP | neutral supercell distorted for a carrier | pbesol | 420 eV | 124 | one point | −725.03320 | 0.225 1.696 2.533 2.561 |
| VASP | neutral supercell distorted for a carrier | pbesol | 420 eV | 124 | one point | −725.04555 | 0.181 1.236 2.472 2.483 |
| VASP | neutral supercell distorted for a carrier | pbesol | 420 eV | 124 | one point | −725.00456 | 0.257 1.732 2.525 2.552 |
| VASP | neutral supercell distorted for a carrier | r2scan+rvv10 | 420 eV | 124 | one point | −1182.04898 | −0.211 1.212 2.419 2.452 |
| VASP | neutral supercell distorted for a carrier | r2scan+rvv10 | 420 eV | 124 | one point | −1182.07840 | −0.263 1.061 2.371 2.410 |
| VASP | supercell | pbesol | 420 eV | 124 | one point | −725.83247 | −0.019 −0.007 2.588 2.606 |
| VASP | supercell | pbesol | 420 eV | 124 | one point | −725.83223 | −0.020 −0.009 2.587 2.599 |
| VASP | neutral supercell distorted for a carrier | pbesol | 420 eV | 124 | one point | −725.31447 | 0.866 0.905 2.537 2.571 |
| VASP | neutral supercell distorted for a carrier | pbesol | 420 eV | 124 | one point | −725.29064 | 0.835 1.019 2.509 2.562 |
| VASP | neutral supercell distorted for a carrier | r2scan+rvv10 | 420 eV | 124 | one point | −1182.32472 | 0.332 0.493 2.409 2.463 |
